# Thermal expansion and heat capacity: K2Ca2Ge3F18, polymorph S49

The nominal charges in K2Ca2Ge3F18 are K +1, Ca +2, Ge +4 and F -1.

Thermal expansion and heat capacity of polymorph S49, from harmonic phonons in the learned potential
| At 300 K | Value | Error bar | The bar covers |
| --- | --- | --- | --- |
| Volume expansion, first order (10⁻⁶/K) | 92.8 | ±13.3 | supercell, mesh and strain; the two theories |
| Volume expansion, quasi-harmonic over volume (10⁻⁶/K) | 80.0 | ±14.3 | the two theories; the fit's range |
| Grüneisen parameter, αBV/Cv | 1.04 | ±0.15 | supercell, mesh and strain; the two theories |
| Cp (J/(K mol of atoms)) | 20.83 | ±0.16 | supercell, mesh and strain; the expansion's bar |
| Vibrational entropy (J/(K mol of atoms)) | 24.93 | ±0.01 | supercell, mesh and strain |
| Static bulk modulus (GPa) | 26.7 | ±0.1 | supercell, mesh and strain |
| Bulk modulus, quasi-harmonic over volume (GPa) | 26.0 | ±0.7 | the fit's range |
| Cp (J/(g K)) | 0.725 | ±0.006 | supercell, mesh and strain; the expansion's bar |
| Debye temperature of the hot limit, from the mean square frequency (K) | 673 | not calculated | nothing |

Linear expansion of S49 at 300 K, to first order (10⁻⁶/K)
| Run | Along a | Along b | Along c | Least principal value | Middle | Greatest |
| --- | --- | --- | --- | --- | --- | --- |
| Main | 80.2 | −2.1 | 50.8 | −2.1 | 14.5 | 80.4 |
| Repeated with other settings | 75.6 | −0.3 | 44.6 | −0.3 | 14.0 | 75.6 |

Against temperature
| T (K) | Volume expansion, first order (10⁻⁶/K) | Volume expansion, quasi-harmonic over volume (10⁻⁶/K) | Cp, first order (J/(g K)) | Bulk modulus, quasi-harmonic over volume (GPa) |
| --- | --- | --- | --- | --- |
| 100 | 69.4 | 59.2 | 0.355 | 26.7 |
| 200 | 86.6 | 74.8 | 0.598 | 26.4 |
| 300 | 92.8 | 80.0 | 0.725 | 26.0 |
| 400 | 95.7 | 81.6 | 0.794 | 25.8 |

Sources of the error bar on the first-order volume expansion of S49, added in quadrature
| Source | Arithmetic | Change (10⁻⁶/K) |
| --- | --- | --- |
| supercell, mesh and strain | 89.34 − 92.82 | −3.48 |
| the two theories | 79.96 − 92.82 | −12.86 |

Limits and warnings
No bar covers anharmonicity beyond the quasi-harmonic level or the functional's error.
In S49 60% of the rms force at 600 K isn't harmonic, so its values at that temperature and above are rough.
For K in S49 56% of the rms force isn't harmonic at 300 K, so that element's motion is rough from there.
No separate long-range electric term is added to the phonons, so the splitting of longitudinal from transverse optical modes is missing at Γ and rough near it.
Values above room temperature assume that the phase survives.

Wall time and hardware
The relaxation and the phonons at rest, under strain and at each volume, with their tests, in the learned potential, for S49 (50 atoms in the cell): 179 s on one H100 and 20 CPU cores, both shared with up to five other calculations.


Relaxed in the learned potential, S49 has the same structure as S55, with no atom over 0.01 Å from its counterpart. So these
  values are that one structure's, and can't tell those polymorphs apart.

The route over volume fits a parabola to the phonons' free energy and entropy. On the same volumes, other polynomials give:
| T (K) | Fit | Volume expansion (10⁻⁶/K) | Bulk modulus (GPa) |
| --- | --- | --- | --- |
| 300 | Parabola, as above | 80.0 | 26.0 |
| 300 | Cubic | 85.6 | 24.4 |
| 300 | Quartic | 82.6 | 23.4 |
So these quasi-harmonic values hang on the fit's order, which no bar covers. The higher orders also follow the noise more, so they
  don't replace the parabola's.